# A pull to the peak of the stress for F1-1: Al5Bi2Cl21

Its self-consistent runs, the preliminary ones and those for corrections included. Energies and band edges depend on the cutoff and k-points, and different programs and functionals share no zero. A gap that is reported also takes in k-points off these meshes
| Program | Functional | Cutoff (eV) | Cell | Å³/atom | k-points | Energy (eV) | Band edges on its mesh (eV) | Pressure (GPa) | Largest force (eV/Å) |
| --- | --- | --- | --- | --- | --- | --- | --- | --- | --- |
| Our DFT code | r2scan+rvv10 | 500 | Bi4Al10Cl42 | 24.735 | 6 | −100600.69558 | 2.0519 6.1182 | 0.000 | 0.0029 |
| Our DFT code | r2scan+rvv10 | 500 | Bi4Al10Cl42 | 24.735 | 18 | −100600.69562 | 2.0452 6.0983 | 0.000 | 0.0029 |
| Our DFT code | r2scan+rvv10 | 500 | Bi4Al10Cl42 | 24.843 | 7 | −100600.68390 | 2.0222 6.1024 | 0.060 | 0.0011 |
| Our DFT code | r2scan+rvv10 | 500 | Bi4Al10Cl42 | 25.092 | 7 | −100600.67734 | 1.8904 5.9632 | −0.208 | 0.0009 |
| Our DFT code | r2scan+rvv10 | 500 | Bi4Al10Cl42 | 25.092 | 7 | −100600.67672 | 1.9010 5.9539 | −0.209 | 0.0010 |
| Our DFT code | r2scan+rvv10 | 500 | Bi4Al10Cl42 | 24.842 | 7 | −100600.67220 | 2.0221 6.1140 | 0.059 | 0.0022 |
| Our DFT code | r2scan+rvv10 | 500 | Bi4Al10Cl42 | 24.842 | 7 | −100600.68177 | 2.0220 6.0973 | 0.051 | 0.0011 |
| Our DFT code | r2scan+rvv10 | 500 | Bi4Al10Cl42 | 24.842 | 7 | −100600.68303 | 2.0232 6.0971 | 0.051 | 0.0020 |
| Our DFT code | r2scan+rvv10 | 500 | Bi4Al10Cl42 | 24.951 | 7 | −100600.68759 | 1.9656 6.0382 | −0.063 | 0.0018 |
| Our DFT code | r2scan+rvv10 | 500 | Bi4Al10Cl42 | 25.594 | 7 | −100600.58415 | 1.7197 5.8360 | −0.179 | 0.0013 |
| Our DFT code | r2scan+rvv10 | 500 | Bi4Al10Cl42 | 25.603 | 7 | −100600.58481 | 1.7147 5.8287 | −0.194 | 0.0015 |
| Our DFT code | r2scan+rvv10 | 500 | Bi4Al10Cl42 | 25.598 | 7 | −100600.58504 | 1.7164 5.8288 | −0.194 | 0.0015 |
| Our DFT code | r2scan+rvv10 | 500 | Bi4Al10Cl42 | 26.446 | 7 | −100600.34213 | 1.4069 5.5676 | −0.250 | 0.0015 |
| Our DFT code | r2scan+rvv10 | 500 | Bi4Al10Cl42 | 26.422 | 7 | −100600.35024 | 1.4103 5.5637 | −0.270 | 0.0019 |
| Our DFT code | r2scan+rvv10 | 500 | Bi4Al10Cl42 | 26.269 | 7 | −100600.36851 | 1.4588 5.5951 | −0.265 | 0.0014 |
| Our DFT code | r2scan+rvv10 | 500 | Bi4Al10Cl42 | 26.048 | 7 | −100600.39319 | 1.5313 5.6522 | −0.241 | 0.0019 |
| Our DFT code | r2scan+rvv10 | 500 | Bi4Al10Cl42 | 25.793 | 7 | −100600.42932 | 1.6117 5.7196 | −0.233 | 0.0018 |
| Our DFT code | r2scan+rvv10 | 500 | Bi4Al10Cl42 | 25.504 | 7 | −100600.46462 | 1.7183 5.7982 | −0.227 | 0.0011 |
| Our DFT code | r2scan+rvv10 | 500 | Bi4Al10Cl42 | 25.147 | 7 | −100600.48173 | 1.8746 5.9283 | −0.077 | 0.0012 |
| Our DFT code | r2scan+rvv10 | 500 | Bi4Al10Cl42 | 25.236 | 7 | −100600.48222 | 1.8469 5.9254 | −0.018 | 0.0018 |
| Our DFT code | r2scan+rvv10 | 500 | Bi4Al10Cl42 | 25.160 | 7 | −100600.48603 | 1.8774 5.9478 | −0.012 | 0.0014 |
| Our DFT code | r2scan+rvv10 | 500 | Bi4Al10Cl42 | 25.137 | 7 | −100600.48620 | 1.8869 5.9553 | −0.006 | 0.0016 |
| Our DFT code | r2scan+rvv10 | 500 | Bi4Al10Cl42 | 25.276 | 7 | −100600.64881 | 1.8388 5.9316 | −0.140 | 0.0022 |
| Our DFT code | r2scan+rvv10 | 500 | Bi4Al10Cl42 | 25.273 | 7 | −100600.64882 | 1.8407 5.9343 | −0.136 | 0.0008 |
| Our DFT code | r2scan+rvv10 | 500 | Bi4Al10Cl42 | 26.025 | 7 | −100600.47309 | 1.5584 5.6957 | −0.235 | 0.0013 |
| Our DFT code | r2scan+rvv10 | 500 | Bi4Al10Cl42 | 26.013 | 7 | −100600.47469 | 1.5615 5.6951 | −0.240 | 0.0011 |
| Our DFT code | r2scan+rvv10 | 500 | Bi4Al10Cl42 | 25.996 | 7 | −100600.47545 | 1.5679 5.6988 | −0.236 | 0.0010 |
| Our DFT code | r2scan+rvv10 | 500 | Bi4Al10Cl42 | 25.799 | 7 | −100600.53270 | 1.6413 5.7627 | −0.218 | 0.0013 |
| Our DFT code | r2scan+rvv10 | 500 | Bi4Al10Cl42 | 26.189 | 7 | −100600.41551 | 1.4956 5.6363 | −0.249 | 0.0011 |
| Our DFT code | r2scan+rvv10 | 500 | Bi4Al10Cl42 | 26.155 | 7 | −100600.41762 | 1.5071 5.6443 | −0.242 | 0.0012 |
| Our DFT code | r2scan+rvv10 | 500 | Bi4Al10Cl42 | 26.117 | 7 | −100600.41927 | 1.5207 5.6545 | −0.231 | 0.0014 |
| Our DFT code | r2scan+rvv10 | 500 | Bi4Al10Cl42 | 26.100 | 7 | −100600.41991 | 1.5268 5.6591 | −0.226 | 0.0025 |
